# Powder patterns and thermal motion: Sr4Cu8Si5Se3O24, polymorph F2

DFT here is VASP in r²SCAN+rVV10.

The nominal charges in Sr4Cu8Si5Se3O24 are Sr +2, Cu +1, Si +4, Se +4 and O -2.

Conventional cell of polymorph F2 at 300 K, from DFT's static cell and the learned potential's expansion by zero-point and thermal motion together
Polymorph F2's values are those of ordering F2-1 (P1, 44 atoms) alone. It stands for 100% of the weight at 300 K, which is its own and that of any other orderings that weren't calculated and are assigned to it. It is periodic, so disorder among the sites isn't included.
| Space group | a (Å) | b | c | α (°) | β | γ |
| --- | --- | --- | --- | --- | --- | --- |
| P1 | 7.101 | 8.269 | 11.590 | 75.3 | 86.6 | 69.8 |

Its highest X-ray peaks from 2θ = 3.1° to 70°, simulated for a wavelength of 1.5406 Å and lines 0.12° wide, each given by the reflection that adds the most at its top
| h k l | d (Å) | 2θ (°) | Peak's height (highest = 100) |
| --- | --- | --- | --- |
| 0 0 1 | 11.204 | 7.88 | 84 |
| 2 0 −1 | 3.219 | 27.69 | 66 |
| 0 2 3 | 3.057 | 29.19 | 43 |
| 2 0 −2 | 2.902 | 30.78 | 49 |
| 1 2 −2 | 2.887 | 30.95 | 100 |
| 1 −2 0 | 2.878 | 31.05 | 93 |

Mean square displacements in F2 at 300 K, in the learned potential (Å²)
| O | Si | Cu | Se | Sr |
| --- | --- | --- | --- | --- |
| 0.0157 | 0.0079 | 0.0162 | 0.0130 | 0.0113 |

Limits and warnings
Texture, absorption, anomalous scattering and diffuse scattering are left out.
The peaks' angles have no error bar, since the learned potential's relaxed structure is too far from DFT's for their lines to be compared.
Each ordering is periodic, so lines that come only from its order would be weaker, broader or absent in a disordered sample.
For these phonons DFT's structure of F2 was relaxed afresh in the learned potential, which changed it by 3.7% in volume and up to 0.48 Å in an atom's place. Only the thermal motion and expansion come from the result, which can differ from the search's structure too.
For Se in F2 44% of the rms force isn't harmonic at 600 K, so that element's motion is rough from there.
No separate long-range electric term is added to the phonons, so the splitting of longitudinal from transverse optical modes is missing at Γ and rough near it.
